# Thermal expansion and heat capacity: Y2Si3Se3F30, polymorph S73

The nominal charges in Y2Si3Se3F30 are Y +3, Si +4, Se +4 and F -1.

Thermal expansion and heat capacity of polymorph S73, from harmonic phonons in the learned potential
| At 300 K | Value | Error bar | The bar covers |
| --- | --- | --- | --- |
| Volume expansion, first order (10⁻⁶/K) | 52.0 | ±7.0 | supercell, mesh and strain; the two theories; the overall force ratio to DFT |
| Volume expansion, quasi-harmonic over volume (10⁻⁶/K) | 58.4 | ±7.0 | the two theories; the fit's range; the overall force ratio to DFT |
| Grüneisen parameter, αBV/Cv | 0.47 | ±0.07 | supercell, mesh and strain; the two theories; the overall force ratio to DFT |
| Cp (J/(K mol of atoms)) | 19.31 | ±0.07 | supercell, mesh and strain; the expansion's bar |
| Vibrational entropy (J/(K mol of atoms)) | 23.46 | ±0.25 | supercell, mesh and strain; the overall force ratio to DFT |
| Static bulk modulus (GPa) | 20.4 | ±0.4 | supercell, mesh and strain; the overall force ratio to DFT |
| Bulk modulus, quasi-harmonic over volume (GPa) | 19.1 | ±0.8 | the fit's range; the overall force ratio to DFT |
| Cp (J/(g K)) | 0.687 | ±0.003 | supercell, mesh and strain; the expansion's bar |
| Debye temperature of the hot limit, from the mean square frequency (K) | 793 | not calculated | nothing |

Linear expansion of S73 at 300 K, to first order (10⁻⁶/K)
| Run | Along a | Along b | Along c | Least principal value | Middle | Greatest |
| --- | --- | --- | --- | --- | --- | --- |
| Main | 44.0 | 2.7 | 7.2 | −3.5 | 9.9 | 45.7 |
| Repeated with other settings | 51.8 | 1.3 | 5.0 | −5.2 | 7.4 | 52.6 |

Against temperature
| T (K) | Volume expansion, first order (10⁻⁶/K) | Volume expansion, quasi-harmonic over volume (10⁻⁶/K) | Cp, first order (J/(g K)) | Bulk modulus, quasi-harmonic over volume (GPa) |
| --- | --- | --- | --- | --- |
| 100 | 36.3 | 38.4 | 0.329 | 20.3 |
| 200 | 47.2 | 51.4 | 0.555 | 19.7 |
| 300 | 52.0 | 58.4 | 0.687 | 19.1 |
| 400 | 54.4 | 63.1 | 0.762 | 18.4 |
| 600 | 56.6 | 70.5 | 0.836 | 17.2 |

Sources of the error bar on the first-order volume expansion of S73, added in quadrature
| Source | Arithmetic | Change (10⁻⁶/K) |
| --- | --- | --- |
| supercell, mesh and strain | 54.84 − 52.03 | 2.81 |
| the two theories | 58.38 − 52.03 | 6.35 |
| the overall force ratio to DFT | 52.03 × (0.98²/0.98 − 1) | −1.04 |

Limits and warnings
No bar covers anharmonicity beyond the quasi-harmonic level or the functional's error. The test against DFT enters only as overall ratios of the forces in a fixed cell, and strains nothing, so the potential's error can be far over these bars, most of all in the bulk modulus.
With the force constants interpolated between the supercell's own wave vectors, S73 has imaginary modes down to 0.40i THz, which are left out of any sum that meets them. At q = (0, 0, 1/2) in the conventional cell's reciprocal axes, interpolation gives 0.40i THz, and a supercell that holds that wave vector gives 0.41 THz. So that mode is an artefact of the interpolation. False softness tends to overstate the atoms' thermal motion, and makes other values that hang on the lowest modes less sure.
In S73 44% of the rms force at 300 K isn't harmonic, so its values at that temperature and above are rough.
No separate long-range electric term is added to the phonons, so the splitting of longitudinal from transverse optical modes is missing at Γ and rough near it.
Values above room temperature assume that the phase survives.

Wall time and hardware
The relaxation and the phonons at rest, under strain and at each volume, with their tests, in the learned potential, for S73 (38 atoms in the cell): 105 s on one H100 and 20 CPU cores, both shared with up to five other calculations.
